# A search for the first reaction for S6: Tl4Bi3Sb13

Its self-consistent runs, the preliminary ones and those for corrections included. Energies and band edges depend on the cutoff and k-points, and different programs and functionals share no zero
| Program | Functional | Cutoff (eV) | Cell | Å³/atom | k-points | Energy (eV) | Pressure (GPa) | Largest force (eV/Å) |
| --- | --- | --- | --- | --- | --- | --- | --- | --- |
| VASP | r2scan+rvv10 (spin) | 500 | Sb1Bi1 | 33.947 | 13 | −83.26436 |  | 0.1441 |
| VASP | r2scan+rvv10 | 600 | Sb1Bi1 | 33.571 | 13 | −83.28290 | 0.007 | 0.0181 |
| VASP | r2scan+rvv10 | 600 | Sb1Bi1 | 33.571 | 44 | −83.22922 | 0.111 | 0.2502 |
| VASP | r2scan+rvv10 | 600 | Sb1Bi1 | 33.233 | 44 | −83.23636 | −0.015 | 0.0023 |
| VASP | r2scan+rvv10 (spin) | 500 | Tl6Sb2 | 32.352 | 9 | −366.47746 |  | 0.0326 |
| VASP | r2scan+rvv10 | 600 | Tl6Sb2 | 30.336 | 9 | −366.65388 | 0.043 | 0.0132 |
| VASP | r2scan+rvv10 | 600 | Tl6Sb2 | 30.336 | 40 | −366.58746 | 0.023 | 0.0115 |
| VASP | r2scan+rvv10 | 600 | C1O2 | 650.000 | 1 | −25.19197 | −0.000 | 0.0064 |
| VASP | r2scan+rvv10 | 600 | C1O2 | 650.000 | 1 | −25.19195 | −0.000 | 0.0064 |
| VASP | r2scan+rvv10 (spin) | 500 | C4O8 | 17.268 | 4 | −101.83379 |  | 0.3835 |
| VASP | r2scan+rvv10 | 600 | C4O8 | 13.412 | 4 | −102.13509 | −0.075 | 0.0238 |
| VASP | r2scan+rvv10 | 600 | C4O8 | 13.446 | 4 | −102.13466 | −0.008 | 0.0006 |
| VASP | r2scan+rvv10 | 600 | C4O8 | 13.446 | 15 | −102.13500 | −0.185 | 0.0004 |
| VASP | r2scan+rvv10 (spin) | 500 | C4O8 | 14.733 | 6 | −102.00402 |  | 0.3249 |
| VASP | r2scan+rvv10 | 600 | C4O8 | 13.441 | 4 | −102.13432 | −0.039 | 0.0099 |
| VASP | r2scan+rvv10 | 600 | C4O8 | 13.441 | 15 | −102.13514 | −0.208 | 0.0097 |
| VASP | r2scan+rvv10 (spin) | 500 | C2O4 | 14.759 | 18 | −50.96311 |  | 0.3321 |
| VASP | r2scan+rvv10 | 600 | C2O4 | 13.429 | 15 | −51.01568 | −0.078 | 0.0307 |
| VASP | r2scan+rvv10 | 600 | C2O4 | 13.429 | 60 | −51.01582 | −0.232 | 0.0301 |
| VASP | r2scan+rvv10 (spin) | 500 | Tl4C2O6 | 17.897 | 9 | −279.59696 |  | 0.1809 |
| VASP | r2scan+rvv10 | 600 | Tl4C2O6 | 17.141 | 9 | −279.66409 | −0.100 | 0.0286 |
| VASP | r2scan+rvv10 | 600 | Tl4C2O6 | 17.141 | 32 | −279.66426 | −0.171 | 0.0264 |
| VASP | r2scan+rvv10 (spin) | 500 | Sb11Bi1 | 31.934 | 8 | −336.37025 |  | 0.1683 |
| VASP | r2scan+rvv10 | 600 | Sb11Bi1 | 31.731 | 8 | −336.43074 | −0.032 | 0.0212 |
| VASP | r2scan+rvv10 | 600 | Sb11Bi1 | 31.731 | 24 | −336.41964 | −0.127 | 0.1569 |
| VASP | r2scan+rvv10 | 600 | Sb11Bi1 | 31.731 | 46 | −336.48697 | −0.157 | 0.1338 |
| VASP | r2scan+rvv10 | 600 | Sb11Bi1 | 31.342 | 46 | −336.51599 | −0.066 | 0.0127 |
| VASP | r2scan+rvv10 (spin) | 500 | Bi6Sb4 | 34.789 | 8 | −448.69453 |  | 0.1855 |
| VASP | r2scan+rvv10 | 600 | Bi6Sb4 | 33.367 | 8 | −448.97139 | 0.031 | 0.0186 |
| VASP | r2scan+rvv10 | 600 | Bi6Sb4 | 33.380 | 8 | −448.97145 | 0.038 | 0.0106 |
| VASP | r2scan+rvv10 | 600 | Bi6Sb4 | 33.380 | 24 | −448.43006 | 0.116 | 0.2086 |
| VASP | r2scan+rvv10 | 600 | Bi6Sb4 | 33.717 | 24 | −448.57263 | 0.048 | 0.0190 |
| VASP | r2scan+rvv10 (spin) | 500 | Sb2Tl4 | 32.585 | 9 | −261.19098 |  | 0.1098 |
| VASP | r2scan+rvv10 | 600 | Sb2Tl4 | 31.508 | 9 | −261.26289 | 0.011 | 0.0140 |
| VASP | r2scan+rvv10 | 600 | Sb2Tl4 | 31.862 | 15 | −261.24005 | −0.010 | 0.0012 |
| VASP | r2scan+rvv10 | 600 | Sb2Tl4 | 31.525 | 9 | −261.26275 | 0.066 | 0.0154 |
| VASP | r2scan+rvv10 | 600 | Sb2Tl4 | 31.824 | 15 | −261.23956 | 0.000 | 0.0151 |
| VASP | r2scan+rvv10 | 600 | Sb2Tl4 | 31.528 | 9 | −261.26301 | −0.006 | 0.0058 |
| VASP | r2scan+rvv10 | 600 | Sb2Tl4 | 31.625 | 69 | −261.26503 | −0.006 | 0.0086 |
| VASP | r2scan+rvv10 | 600 | Sb2Tl4 | 31.625 | 69 | −261.26504 | 0.006 | 0.0082 |
| VASP | r2scan+rvv10 (spin) | 500 | Bi8Sb4 | 35.161 | 7 | −564.42880 |  | 0.1043 |
| VASP | r2scan+rvv10 | 600 | Bi8Sb4 | 33.910 | 7 | −564.65318 | −0.038 | 0.0221 |
| VASP | r2scan+rvv10 | 600 | Bi8Sb4 | 33.870 | 7 | −564.65317 | −0.005 | 0.0098 |
| VASP | r2scan+rvv10 | 600 | Bi8Sb4 | 33.870 | 22 | −564.18102 | 0.103 | 0.1624 |
| VASP | r2scan+rvv10 | 600 | Bi8Sb4 | 34.200 | 22 | −564.31997 | −0.031 | 0.0161 |
| VASP | r2scan+rvv10 (spin) | 500 | Tl12Bi3Sb1 | 31.162 | 6 | −830.12433 |  | 0.1860 |
| VASP | r2scan+rvv10 | 600 | Tl12Bi3Sb1 | 29.971 | 6 | −830.85238 | −0.009 | 0.0197 |
| VASP | r2scan+rvv10 | 600 | Tl12Bi3Sb1 | 29.971 | 20 | −830.41994 | 0.160 | 0.0234 |
